# Phonons of Cs3Hg2Cl7 in DFT: Cs6SrCaEuHg2PbCl18

Calculated with VASP (r²SCAN+rVV10) and phonopy.

## The displacements

| Run | Atom | Displacement (Å) | Energy above the undisplaced cell (meV) | Restoring force over displacement (eV/Å²) | Electronic steps |
| --- | --- | --- | --- | --- | --- |
| 1 | Cs 1 | 0.0033 −0.0100 0.0170 | 0.31 | 1.879 | 10 |
| 2 | Cs 11 | 0.0033 −0.0100 0.0170 | 0.33 | 1.528 | 10 |
| 3 | Hg 16 | 0.0033 −0.0100 0.0170 | 1.23 | 5.404 | 10 |
| 4 | Cl 26 | 0.0033 −0.0100 0.0170 | 0.70 | 3.351 | 10 |
| 5 | Cl 31 | 0.0033 −0.0100 0.0170 | 0.59 | 2.327 | 10 |
| 6 | Cl 31 | 0.0089 0.0179 0.0000 | 0.95 | 4.607 | 10 |
| 7 | Cl 51 | 0.0033 −0.0100 0.0170 | 0.70 | 3.529 | 10 |
| 8 | Cs 1 | −0.0033 0.0100 −0.0170 | 0.49 | 1.862 | 10 |
| 9 | Hg 16 | −0.0033 0.0100 −0.0170 | 0.98 | 5.379 | 10 |
| 10 | Cl 31 | −0.0033 0.0100 −0.0170 | 0.41 | 2.401 | 10 |
| 11 | Cl 51 | −0.0033 0.0100 −0.0170 | 0.80 | 3.728 | 10 |
| 12 | Cs 11 | −0.0033 0.0100 −0.0170 | 0.33 | 1.528 | 10 |
| 13 | Cl 26 | −0.0033 0.0100 −0.0170 | 0.70 | 3.351 | 10 |
| 14 | Cl 31 | −0.0089 −0.0179 0.0000 | 0.94 | 4.625 | 10 |

## The run that the report quotes

```
DAV:   4    -0.117919081789E+04   -0.12838E-02   -0.12690E-02  8896   0.431E-01    0.715E-01
DAV:   5    -0.117919133560E+04   -0.51771E-03   -0.19744E-03  8008   0.112E-01    0.147E-01
DAV:   6    -0.117919133787E+04   -0.22666E-05   -0.31685E-04  8152   0.100E-01    0.651E-02
DAV:   7    -0.117919138485E+04   -0.46984E-04   -0.79383E-05  7736   0.195E-02    0.460E-02
DAV:   8    -0.117919139655E+04   -0.11700E-04   -0.59605E-06  5016   0.856E-03    0.201E-02
DAV:   9    -0.117919139442E+04    0.21319E-05   -0.33582E-06  4024   0.510E-03    0.454E-03
DAV:  10    -0.117919139333E+04    0.10914E-05   -0.10098E-06  3520   0.428E-03
   1 F= -.11791914E+04 E0= -.11791914E+04  d E =-.214740E-26
```

```
  FREE ENERGIE OF THE ION-ELECTRON SYSTEM (eV)
  ---------------------------------------------------
  free  energy   TOTEN  =     -1179.19139333 eV

  energy  without entropy=    -1179.19139333  energy(sigma->0) =    -1179.19139333
 POSITION                                       TOTAL-FORCE (eV/Angst)
 -----------------------------------------------------------------------------------
     -5.31207     10.62415      0.00000        -0.000447      0.004989     -0.020431
     -5.31207      5.31207      0.00000         0.000530      0.000369      0.002605
      0.00000     10.62415      0.00000        -0.000548     -0.000529     -0.000025
     -0.00000      5.31207      0.00000         0.000511      0.000308     -0.002603
      0.00000      0.00000      0.00000        -0.000496      0.005037      0.020943
     -2.64710      5.32997     11.02933        -0.012427     -0.096813     -0.005091
     -2.65604      0.00000     11.02933         0.000866     -0.003858     -0.005462
      2.65603      5.31208     11.02933        -0.000063     -0.002071     -0.005494
      2.65603      0.00000     11.02933        -0.000022     -0.002103     -0.005693
      2.65603     -5.31207     11.02933         0.000805     -0.004295     -0.005770
     -5.31208      2.65604     11.02933         0.017889      0.005636     -0.005700
     -5.31208     -2.65603     11.02933         0.018563      0.005797     -0.005493
     -0.00000      2.65604     11.02933        -0.013149      0.001623     -0.005762
     -0.00000     -2.65603     11.02933         0.000504     -0.000248     -0.005612
      5.31207      2.65604     11.02933        -0.013295      0.001609     -0.005469
     -5.31207      2.65603      2.53283         0.000046     -0.000090      0.005975
      0.00000      7.96811      2.53283        -0.000010     -0.000080      0.005177
      0.00000      2.65603      2.53283        -0.000159      0.004328      0.006333
     -5.31207     13.28018      2.53283        -0.000271     -0.003782      0.005597
     -5.31207      7.96811      2.53283        -0.000202      0.004275      0.004855
     -2.65603      5.31207      2.53283        -0.000314      0.000672      0.005604
      2.65604     10.62415      2.53283        -0.002309      0.000568      0.006037
      2.65604      5.31207      2.53283         0.001605      0.000718      0.004963
     -7.96811      5.31207      2.53283         0.001625      0.000760      0.006202
     -2.65603     10.62415      2.53283        -0.002223      0.000571      0.005164
     -5.31207      5.31207      5.26580        -0.000131      0.000340      0.003346
     -0.00000     10.62415      5.26580        -0.000020      0.000850      0.002974
     -0.00000      5.31207      5.26580        -0.000150      0.000290      0.002660
     -0.00000      0.00000      5.26580        -0.000306      0.000568      0.002597
     -5.31207     10.62415      5.26580        -0.000287      0.000586      0.003362
     -2.65604      2.65604      8.29635        -0.000407      0.005565      0.011906
     -2.65604     -2.65604      8.29635         0.001052     -0.000063     -0.004515
      2.65604      2.65604      8.29635        -0.000848     -0.001435     -0.003034
      2.65604     -2.65604      8.29635         0.001040     -0.000110     -0.001459
     -2.65604      7.96811      8.29635        -0.000470      0.005638     -0.018323
     -5.31207      5.31207      8.69163         0.002690      0.002794      0.007657
     -5.31207      0.00000      8.69163        -0.001090     -0.003059      0.005989
     -0.00000      5.31207      8.69163         0.002799      0.002779      0.004205
     -0.00000     -0.00000      8.69163         0.000202     -0.001106      0.005835
      5.31207      5.31207      8.69163         0.000211     -0.001097      0.006134
     -2.65604      2.65604      4.87052         0.000134      0.000029     -0.007543
      2.65604      7.96811      4.87052        -0.000061     -0.000080     -0.005637
      2.65604      2.65604      4.87052        -0.000057     -0.000031     -0.006016
     -7.96811      2.65604      4.87052        -0.000059     -0.000084     -0.006370
     -2.65604      7.96811      4.87052         0.000128      0.000023     -0.004471
      2.65604      7.96811      0.00000         0.001404      0.002244     -0.000625
     -7.96811      7.96811      0.00000        -0.000770     -0.002394     -0.000004
     -2.65604     13.28018      0.00000         0.001507      0.002241      0.000722
     -2.65604      7.96811      0.00000         0.000146     -0.000877      0.000320
     -2.65604      2.65604      0.00000         0.000145     -0.000861     -0.000306
     -5.31207      5.31207      2.67074        -0.000628     -0.001407     -0.008909
     -0.00000     10.62415      2.67074         0.001366      0.000168     -0.007521
      0.00000      5.31207      2.67074        -0.000664     -0.001421     -0.006202
     -0.00000      0.00000      2.67074         0.000302      0.000587     -0.013464
     -5.31207     10.62415      2.67074         0.000262      0.000584     -0.001715
     -2.65604      2.65604     10.89141         0.000013      0.028881      0.011184
     -2.65604     -2.65604     10.89141        -0.006022      0.000185      0.007421
      2.65604      2.65604     10.89141         0.007753      0.002929      0.007555
      2.65604     -2.65604     10.89141        -0.005906      0.000257      0.007706
     -2.65604      7.96811     10.89141        -0.000286      0.033095      0.003691
 -----------------------------------------------------------------------------------
    total drift:                               -0.000015      0.000414      0.000360
```

## Frequencies at the wave vectors that the supercell holds, in THz

(−0.400, −0.200, 0.400): 1.58i 1.03 1.08 1.14 1.18 1.29 1.35 1.54 1.55 1.57 1.70 1.77 1.83 1.93 2.14 2.15 2.24 2.25 2.34 2.46 2.61 2.64 2.88 2.89 3.14 3.33 3.36 3.65 3.72 3.85 4.86 5.29 5.63 6.38 7.81 8.06
